# Powder patterns and thermal motion: TbPrHf2F14, polymorph S71

DFT here is VASP in r²SCAN+rVV10.

The nominal charges in TbPrHf2F14 are Tb +3, Pr +3, Hf +4 and F -1.

Conventional cell of polymorph S71 at 300 K, from DFT's static cell and the learned potential's expansion by zero-point and thermal motion together
| Space group | a (Å) | b | c | α (°) | β | γ |
| --- | --- | --- | --- | --- | --- | --- |
| P-1 | 5.164 | 10.123 | 10.146 | 77.9 | 75.9 | 77.0 |

Its highest X-ray peaks from 2θ = 3.1° to 70°, simulated for a wavelength of 1.5406 Å and lines 0.12° wide, each given by the reflection that adds the most at its top, and how far the learned potential's own cell would shift that
| h k l | d (Å) | 2θ (°) | Peak's height (highest = 100) | Shift in 2θ (°) |
| --- | --- | --- | --- | --- |
| 1 −1 1 | 3.925 | 22.64 | 51 | −0.29 |
| 1 0 2 | 3.879 | 22.91 | 75 | −0.30 |
| 1 2 0 | 3.830 | 23.20 | 66 | −0.51 |
| 0 2 2 | 3.757 | 23.66 | 100 | −0.31 |
| 0 2 −2 | 3.187 | 27.98 | 92 | −0.24 |
| 1 0 −2 | 3.148 | 28.32 | 50 | −0.13 |

Mean square displacements in S71 at 300 K, in the learned potential (Å²)
| F | Pr | Tb | Hf |
| --- | --- | --- | --- |
| 0.0162 | 0.0074 | 0.0061 | 0.0060 |

Limits and warnings
Texture, absorption, anomalous scattering and diffuse scattering are left out.
No separate long-range electric term is added to the phonons, so the splitting of longitudinal from transverse optical modes is missing at Γ and rough near it.
